# A shear to the peak of the stress for F1-1: La2GaCu10Si5Sb6

Its self-consistent runs, the preliminary ones and those for corrections included. Energies and band edges depend on the cutoff and k-points, and different programs and functionals share no zero
| Program | Functional | Cutoff (eV) | Cell | Å³/atom | k-points | Energy (eV) | Pressure (GPa) | Largest force (eV/Å) |
| --- | --- | --- | --- | --- | --- | --- | --- | --- |
| Our DFT code | r2scan+rvv10 | 500 | La2Cu10Ga1Si5Sb6 | 18.125 | 33 | −124796.85228 | −0.003 | 0.0042 |
| Our DFT code | r2scan+rvv10 | 500 | La2Cu10Ga1Si5Sb6 | 18.125 | 67 | −124796.86038 | −0.000 | 0.0315 |
| Our DFT code | r2scan+rvv10 | 500 | La2Cu10Ga1Si5Sb6 | 18.125 | 60 | −124796.84762 | 0.004 | 0.0015 |
| Our DFT code | r2scan+rvv10 | 500 | La2Cu10Ga1Si5Sb6 | 18.306 | 60 | −124796.83290 | −0.861 | 0.0016 |
| Our DFT code | r2scan+rvv10 | 500 | La2Cu10Ga1Si5Sb6 | 18.306 | 60 | −124796.82367 | −0.928 | 0.0008 |
| Our DFT code | r2scan+rvv10 | 500 | La2Cu10Ga1Si5Sb6 | 18.306 | 60 | −124796.82832 | −0.872 | 0.0006 |
| Our DFT code | r2scan+rvv10 | 500 | La2Cu10Ga1Si5Sb6 | 18.128 | 60 | −124796.84839 | 0.004 | 0.0012 |
| Our DFT code | r2scan+rvv10 | 500 | La2Cu10Ga1Si5Sb6 | 18.128 | 60 | −124796.84838 | 0.001 | 0.0023 |
| Our DFT code | r2scan+rvv10 | 500 | La2Cu10Ga1Si5Sb6 | 18.137 | 60 | −124796.72320 | 0.137 | 0.0006 |
| Our DFT code | r2scan+rvv10 | 500 | La2Cu10Ga1Si5Sb6 | 18.162 | 60 | −124796.72563 | −0.037 | 0.0012 |
| Our DFT code | r2scan+rvv10 | 500 | La2Cu10Ga1Si5Sb6 | 18.156 | 60 | −124796.72595 | −0.000 | 0.0005 |
| Our DFT code | r2scan+rvv10 | 500 | La2Cu10Ga1Si5Sb6 | 18.193 | 60 | −124796.36493 | 0.156 | 0.0017 |
| Our DFT code | r2scan+rvv10 | 500 | La2Cu10Ga1Si5Sb6 | 18.227 | 60 | −124796.36641 | 0.004 | 0.0009 |
| Our DFT code | r2scan+rvv10 | 500 | La2Cu10Ga1Si5Sb6 | 18.228 | 60 | −124796.36613 | −0.002 | 0.0003 |
| Our DFT code | r2scan+rvv10 | 500 | La2Cu10Ga1Si5Sb6 | 18.301 | 60 | −124795.83692 | 0.092 | 0.0046 |
| Our DFT code | r2scan+rvv10 | 500 | La2Cu10Ga1Si5Sb6 | 18.319 | 60 | −124795.83453 | 0.023 | 0.0085 |
| Our DFT code | r2scan+rvv10 | 500 | La2Cu10Ga1Si5Sb6 | 18.325 | 60 | −124795.83331 | −0.000 | 0.0013 |
| Our DFT code | r2scan+rvv10 | 500 | La2Cu10Ga1Si5Sb6 | 18.420 | 60 | −124795.47594 | 0.161 | 0.0041 |
| Our DFT code | r2scan+rvv10 | 500 | La2Cu10Ga1Si5Sb6 | 18.405 | 60 | −124795.51700 | −0.189 | 0.0071 |
| Our DFT code | r2scan+rvv10 | 500 | La2Cu10Ga1Si5Sb6 | 18.374 | 60 | −124795.51809 | −0.038 | 0.0036 |
| Our DFT code | r2scan+rvv10 | 500 | La2Cu10Ga1Si5Sb6 | 18.365 | 60 | −124795.51813 | 0.007 | 0.0049 |
| Our DFT code | r2scan+rvv10 | 500 | La2Cu10Ga1Si5Sb6 | 18.367 | 60 | −124795.51813 | −0.000 | 0.0047 |
| Our DFT code | r2scan+rvv10 | 500 | La2Cu10Ga1Si5Sb6 | 18.276 | 60 | −124796.11886 | −0.022 | 0.0088 |
| Our DFT code | r2scan+rvv10 | 500 | La2Cu10Ga1Si5Sb6 | 18.272 | 60 | −124796.11938 | 0.000 | 0.0029 |
| Our DFT code | r2scan+rvv10 | 500 | La2Cu10Ga1Si5Sb6 | 18.372 | 60 | −124795.51679 | 0.069 | 0.0088 |
| Our DFT code | r2scan+rvv10 | 500 | La2Cu10Ga1Si5Sb6 | 18.386 | 60 | −124795.51595 | 0.026 | 0.0032 |
| Our DFT code | r2scan+rvv10 | 500 | La2Cu10Ga1Si5Sb6 | 18.355 | 60 | −124795.67795 | −0.006 | 0.0072 |
| Our DFT code | r2scan+rvv10 | 500 | La2Cu10Ga1Si5Sb6 | 18.417 | 60 | −124795.49372 | 0.414 | 0.0045 |
| Our DFT code | r2scan+rvv10 | 500 | La2Cu10Ga1Si5Sb6 | 18.548 | 60 | −124795.51307 | −0.337 | 0.0070 |
| Our DFT code | r2scan+rvv10 | 500 | La2Cu10Ga1Si5Sb6 | 18.475 | 60 | −124795.51672 | −0.021 | 0.0087 |
| Our DFT code | r2scan+rvv10 | 500 | La2Cu10Ga1Si5Sb6 | 18.470 | 60 | −124795.51680 | 0.009 | 0.0111 |
| Our DFT code | r2scan+rvv10 | 500 | La2Cu10Ga1Si5Sb6 | 18.471 | 60 | −124795.51677 | −0.000 | 0.0097 |
